# Phonons of S18 in DFT: KRbNb3TlO9

Calculated with VASP (r²SCAN+rVV10) and phonopy.

## The displacements

| Run | Atom | Displacement (Å) | Energy above the undisplaced cell (meV) | Restoring force over displacement (eV/Å²) | Electronic steps |
| --- | --- | --- | --- | --- | --- |
| 1 | O 1 | 0.0032 −0.0141 −0.0138 | 4.44 | 22.623 | 16 |
| 2 | O 1 | −0.0032 −0.0141 0.0138 | 1.57 | 6.000 | 14 |
| 3 | O 1 | −0.0195 0.0045 0.0000 | 1.30 | 8.182 | 17 |
| 4 | O 3 | 0.0032 −0.0141 −0.0138 | 4.61 | 23.491 | 13 |
| 5 | O 3 | −0.0032 −0.0141 0.0138 | 1.58 | 5.999 | 13 |
| 6 | O 3 | −0.0195 0.0045 0.0000 | 1.32 | 7.988 | 13 |
| 7 | O 5 | 0.0032 −0.0141 −0.0138 | 0.86 | 6.086 | 13 |
| 8 | O 5 | −0.0032 −0.0141 0.0138 | 4.42 | 21.719 | 13 |
| 9 | O 5 | −0.0195 0.0045 0.0000 | 0.99 | 5.817 | 13 |
| 10 | O 7 | 0.0032 −0.0141 −0.0138 | 0.86 | 6.073 | 17 |
| 11 | O 7 | −0.0032 −0.0141 0.0138 | 4.26 | 20.956 | 13 |
| 12 | O 7 | −0.0195 0.0045 0.0000 | 1.00 | 6.233 | 13 |
| 13 | O 9 | 0.0032 −0.0141 −0.0138 | 1.59 | 6.112 | 17 |
| 14 | O 9 | −0.0032 −0.0141 0.0138 | 0.85 | 6.087 | 13 |
| 15 | O 9 | −0.0195 0.0045 0.0000 | 4.15 | 21.244 | 12 |
| 16 | O 11 | 0.0032 −0.0141 −0.0138 | 1.55 | 6.104 | 17 |
| 17 | O 11 | −0.0032 −0.0141 0.0138 | 0.87 | 6.052 | 13 |
| 18 | O 11 | −0.0195 0.0045 0.0000 | 4.22 | 21.411 | 13 |
| 19 | O 13 | 0.0032 −0.0141 −0.0138 | 4.72 | 23.478 | 13 |
| 20 | O 13 | −0.0032 −0.0141 0.0138 | 1.50 | 6.118 | 14 |
| 21 | O 13 | −0.0195 0.0045 0.0000 | 1.35 | 8.602 | 13 |
| 22 | O 15 | 0.0032 −0.0141 −0.0138 | 4.44 | 22.762 | 15 |
| 23 | O 15 | −0.0032 −0.0141 0.0138 | 1.56 | 6.021 | 13 |
| 24 | O 15 | −0.0195 0.0045 0.0000 | 1.29 | 8.212 | 13 |
| 25 | O 17 | 0.0032 −0.0141 −0.0138 | 0.86 | 6.082 | 15 |
| 26 | O 17 | −0.0032 −0.0141 0.0138 | 4.30 | 21.025 | 13 |
| 27 | O 17 | −0.0195 0.0045 0.0000 | 0.89 | 5.744 | 13 |
| 28 | O 19 | 0.0032 −0.0141 −0.0138 | 0.98 | 6.194 | 13 |
| 29 | O 19 | −0.0032 −0.0141 0.0138 | 4.28 | 21.692 | 12 |
| 30 | O 19 | −0.0195 0.0045 0.0000 | 0.98 | 6.155 | 13 |
| 31 | O 21 | 0.0032 −0.0141 −0.0138 | 1.61 | 6.110 | 12 |
| 32 | O 21 | −0.0032 −0.0141 0.0138 | 0.84 | 6.057 | 15 |
| 33 | O 21 | −0.0195 0.0045 0.0000 | 4.19 | 21.217 | 13 |
| 34 | O 23 | 0.0032 −0.0141 −0.0138 | 1.56 | 6.024 | 13 |
| 35 | O 23 | −0.0032 −0.0141 0.0138 | 0.84 | 5.962 | 13 |
| 36 | O 23 | −0.0195 0.0045 0.0000 | 5.18 | 26.164 | 13 |
| 37 | O 25 | 0.0032 −0.0141 −0.0138 | 4.60 | 23.255 | 13 |
| 38 | O 25 | −0.0032 −0.0141 0.0138 | 1.62 | 5.930 | 13 |
| 39 | O 25 | −0.0195 0.0045 0.0000 | 1.29 | 7.971 | 13 |
| 40 | O 27 | 0.0032 −0.0141 −0.0138 | 4.65 | 23.442 | 17 |
| 41 | O 27 | −0.0032 −0.0141 0.0138 | 1.55 | 6.047 | 14 |
| 42 | O 27 | −0.0195 0.0045 0.0000 | 1.33 | 8.569 | 13 |
| 43 | O 29 | 0.0032 −0.0141 −0.0138 | 0.87 | 6.089 | 13 |
| 44 | O 29 | −0.0032 −0.0141 0.0138 | 4.31 | 21.613 | 13 |
| 45 | O 29 | −0.0195 0.0045 0.0000 | 0.94 | 6.020 | 13 |
| 46 | O 31 | 0.0032 −0.0141 −0.0138 | 0.77 | 5.967 | 13 |
| 47 | O 31 | −0.0032 −0.0141 0.0138 | 4.34 | 21.509 | 14 |
| 48 | O 31 | −0.0195 0.0045 0.0000 | 1.05 | 6.104 | 13 |
| 49 | O 33 | 0.0032 −0.0141 −0.0138 | 1.59 | 5.974 | 13 |
| 50 | O 33 | −0.0032 −0.0141 0.0138 | 0.79 | 5.921 | 13 |
| 51 | O 33 | −0.0195 0.0045 0.0000 | 5.13 | 26.335 | 24 |
| 52 | O 35 | 0.0032 −0.0141 −0.0138 | 1.60 | 6.095 | 13 |
| 53 | O 35 | −0.0032 −0.0141 0.0138 | 0.83 | 6.061 | 13 |
| 54 | O 35 | −0.0195 0.0045 0.0000 | 4.20 | 21.569 | 13 |
| 55 | K 37 | 0.0032 −0.0141 −0.0138 | 0.90 | 4.355 | 14 |
| 56 | K 37 | −0.0032 −0.0141 0.0138 | 0.84 | 4.356 | 14 |
| 57 | K 37 | −0.0195 0.0045 0.0000 | 0.92 | 4.677 | 13 |
| 58 | K 39 | 0.0032 −0.0141 −0.0138 | 0.88 | 4.346 | 21 |
| 59 | K 39 | −0.0032 −0.0141 0.0138 | 0.85 | 4.342 | 13 |
| 60 | K 39 | −0.0195 0.0045 0.0000 | 0.89 | 4.492 | 12 |
| 61 | Rb 41 | 0.0032 −0.0141 −0.0138 | 1.27 | 6.347 | 20 |
| 62 | Rb 41 | −0.0032 −0.0141 0.0138 | 1.26 | 6.395 | 14 |
| 63 | Rb 41 | −0.0195 0.0045 0.0000 | 1.31 | 6.220 | 12 |
| 64 | Rb 43 | 0.0032 −0.0141 −0.0138 | 1.29 | 6.365 | 13 |
| 65 | Rb 43 | −0.0032 −0.0141 0.0138 | 1.27 | 6.429 | 14 |
| 66 | Rb 43 | −0.0195 0.0045 0.0000 | 1.30 | 6.402 | 13 |
| 67 | Nb 45 | 0.0032 −0.0141 −0.0138 | 5.28 | 25.697 | 13 |
| 68 | Nb 45 | −0.0032 −0.0141 0.0138 | 5.44 | 28.060 | 18 |
| 69 | Nb 45 | −0.0195 0.0045 0.0000 | 6.22 | 28.915 | 17 |
| 70 | Nb 47 | 0.0032 −0.0141 −0.0138 | 5.12 | 25.143 | 24 |
| 71 | Nb 47 | −0.0032 −0.0141 0.0138 | 5.37 | 27.550 | 17 |
| 72 | Nb 47 | −0.0195 0.0045 0.0000 | 5.96 | 26.254 | 13 |
| 73 | Nb 49 | 0.0032 −0.0141 −0.0138 | 5.10 | 25.206 | 13 |
| 74 | Nb 49 | −0.0032 −0.0141 0.0138 | 5.43 | 27.650 | 14 |
| 75 | Nb 49 | −0.0195 0.0045 0.0000 | 5.79 | 25.973 | 13 |
| 76 | Nb 51 | 0.0032 −0.0141 −0.0138 | 5.14 | 25.872 | 13 |
| 77 | Nb 51 | −0.0032 −0.0141 0.0138 | 5.68 | 28.348 | 13 |
| 78 | Nb 51 | −0.0195 0.0045 0.0000 | 6.39 | 28.231 | 13 |
| 79 | Nb 53 | 0.0032 −0.0141 −0.0138 | 5.08 | 25.701 | 13 |
| 80 | Nb 53 | −0.0032 −0.0141 0.0138 | 5.66 | 28.180 | 23 |
| 81 | Nb 53 | −0.0195 0.0045 0.0000 | 6.33 | 28.078 | 14 |
| 82 | Nb 55 | 0.0032 −0.0141 −0.0138 | 5.19 | 25.445 | 15 |
| 83 | Nb 55 | −0.0032 −0.0141 0.0138 | 5.42 | 27.745 | 13 |
| 84 | Nb 55 | −0.0195 0.0045 0.0000 | 6.32 | 29.195 | 15 |
| 85 | Tl 57 | 0.0032 −0.0141 −0.0138 | 0.98 | 4.865 | 13 |
| 86 | Tl 57 | −0.0032 −0.0141 0.0138 | 0.98 | 4.890 | 14 |
| 87 | Tl 57 | −0.0195 0.0045 0.0000 | 1.06 | 4.957 | 13 |
| 88 | Tl 59 | 0.0032 −0.0141 −0.0138 | 1.02 | 4.911 | 13 |
| 89 | Tl 59 | −0.0032 −0.0141 0.0138 | 0.93 | 4.900 | 13 |
| 90 | Tl 59 | −0.0195 0.0045 0.0000 | 1.03 | 4.902 | 21 |
| 91 | O 1 | −0.0032 0.0141 0.0138 | 4.29 | 20.948 | 13 |
| 92 | O 1 | 0.0032 0.0141 −0.0138 | 0.85 | 6.086 | 13 |
| 93 | O 1 | 0.0195 −0.0045 −0.0000 | 1.97 | 8.126 | 13 |
| 94 | O 3 | −0.0032 0.0141 0.0138 | 4.43 | 21.725 | 13 |
| 95 | O 3 | 0.0032 0.0141 −0.0138 | 0.85 | 6.086 | 13 |
| 96 | O 3 | 0.0195 −0.0045 −0.0000 | 1.87 | 7.926 | 20 |
| 97 | O 5 | −0.0032 0.0141 0.0138 | 1.57 | 6.013 | 13 |
| 98 | O 5 | 0.0032 0.0141 −0.0138 | 4.61 | 23.450 | 13 |
| 99 | O 5 | 0.0195 −0.0045 −0.0000 | 1.35 | 5.824 | 13 |
| 100 | O 7 | −0.0032 0.0141 0.0138 | 1.56 | 6.022 | 14 |
| 101 | O 7 | 0.0032 0.0141 −0.0138 | 4.45 | 22.645 | 13 |
| 102 | O 7 | 0.0195 −0.0045 −0.0000 | 1.50 | 6.230 | 14 |
| 103 | O 9 | −0.0032 0.0141 0.0138 | 0.85 | 6.090 | 15 |
| 104 | O 9 | 0.0032 0.0141 −0.0138 | 1.60 | 6.112 | 14 |
| 105 | O 9 | 0.0195 −0.0045 −0.0000 | 4.06 | 19.739 | 13 |
| 106 | O 11 | −0.0032 0.0141 0.0138 | 0.88 | 6.064 | 13 |
| 107 | O 11 | 0.0032 0.0141 −0.0138 | 1.55 | 6.077 | 14 |
| 108 | O 11 | 0.0195 −0.0045 −0.0000 | 4.03 | 19.853 | 13 |
| 109 | O 13 | −0.0032 0.0141 0.0138 | 4.31 | 21.652 | 13 |
| 110 | O 13 | 0.0032 0.0141 −0.0138 | 0.97 | 6.189 | 13 |
| 111 | O 13 | 0.0195 −0.0045 −0.0000 | 2.07 | 8.540 | 25 |
| 112 | O 15 | −0.0032 0.0141 0.0138 | 4.31 | 21.023 | 14 |
| 113 | O 15 | 0.0032 0.0141 −0.0138 | 0.86 | 6.058 | 14 |
| 114 | O 15 | 0.0195 −0.0045 −0.0000 | 1.99 | 8.169 | 17 |
| 115 | O 17 | −0.0032 0.0141 0.0138 | 1.57 | 6.010 | 13 |
| 116 | O 17 | 0.0032 0.0141 −0.0138 | 4.45 | 22.744 | 13 |
| 117 | O 17 | 0.0195 −0.0045 −0.0000 | 1.41 | 5.756 | 26 |
| 118 | O 19 | −0.0032 0.0141 0.0138 | 1.50 | 6.132 | 13 |
| 119 | O 19 | 0.0032 0.0141 −0.0138 | 4.73 | 23.468 | 16 |
| 120 | O 19 | 0.0195 −0.0045 −0.0000 | 1.47 | 6.119 | 22 |
| 121 | O 21 | −0.0032 0.0141 0.0138 | 0.84 | 6.085 | 13 |
| 122 | O 21 | 0.0032 0.0141 −0.0138 | 1.60 | 6.117 | 13 |
| 123 | O 21 | 0.0195 −0.0045 −0.0000 | 3.96 | 19.763 | 17 |
| 124 | O 23 | −0.0032 0.0141 0.0138 | 0.84 | 5.953 | 13 |
| 125 | O 23 | 0.0032 0.0141 −0.0138 | 1.56 | 6.018 | 13 |
| 126 | O 23 | 0.0195 −0.0045 −0.0000 | 4.94 | 24.449 | 14 |
| 127 | O 25 | −0.0032 0.0141 0.0138 | 4.35 | 21.504 | 13 |
| 128 | O 25 | 0.0032 0.0141 −0.0138 | 0.76 | 5.950 | 13 |
| 129 | O 25 | 0.0195 −0.0045 −0.0000 | 1.90 | 7.949 | 14 |
| 130 | O 27 | −0.0032 0.0141 0.0138 | 4.33 | 21.576 | 13 |
| 131 | O 27 | 0.0032 0.0141 −0.0138 | 0.87 | 6.054 | 19 |
| 132 | O 27 | 0.0195 −0.0045 −0.0000 | 2.10 | 8.531 | 14 |
| 133 | O 29 | −0.0032 0.0141 0.0138 | 1.56 | 6.035 | 13 |
| 134 | O 29 | 0.0032 0.0141 −0.0138 | 4.68 | 23.381 | 13 |
| 135 | O 29 | 0.0195 −0.0045 −0.0000 | 1.46 | 5.942 | 13 |
| 136 | O 31 | −0.0032 0.0141 0.0138 | 1.62 | 5.946 | 13 |
| 137 | O 31 | 0.0032 0.0141 −0.0138 | 4.61 | 23.210 | 13 |
| 138 | O 31 | 0.0195 −0.0045 −0.0000 | 1.39 | 6.061 | 14 |
| 139 | O 33 | −0.0032 0.0141 0.0138 | 0.78 | 5.909 | 15 |
| 140 | O 33 | 0.0032 0.0141 −0.0138 | 1.60 | 5.974 | 14 |
| 141 | O 33 | 0.0195 −0.0045 −0.0000 | 5.05 | 24.583 | 14 |
| 142 | O 35 | −0.0032 0.0141 0.0138 | 0.84 | 6.077 | 14 |
| 143 | O 35 | 0.0032 0.0141 −0.0138 | 1.61 | 6.100 | 14 |
| 144 | O 35 | 0.0195 −0.0045 −0.0000 | 4.12 | 20.050 | 14 |
| 145 | K 37 | −0.0032 0.0141 0.0138 | 0.84 | 4.350 | 14 |
| 146 | K 37 | 0.0032 0.0141 −0.0138 | 0.91 | 4.348 | 14 |
| 147 | K 37 | 0.0195 −0.0045 −0.0000 | 0.92 | 4.541 | 18 |
| 148 | K 39 | −0.0032 0.0141 0.0138 | 0.85 | 4.314 | 14 |
| 149 | K 39 | 0.0032 0.0141 −0.0138 | 0.89 | 4.344 | 13 |
| 150 | K 39 | 0.0195 −0.0045 −0.0000 | 0.88 | 4.375 | 5 |
| 151 | Rb 41 | −0.0032 0.0141 0.0138 | 1.27 | 6.374 | 13 |
| 152 | Rb 41 | 0.0032 0.0141 −0.0138 | 1.29 | 6.353 | 13 |
| 153 | Rb 41 | 0.0195 −0.0045 −0.0000 | 1.25 | 6.396 | 12 |
| 154 | Rb 43 | −0.0032 0.0141 0.0138 | 1.27 | 6.433 | 13 |
| 155 | Rb 43 | 0.0032 0.0141 −0.0138 | 1.29 | 6.367 | 13 |
| 156 | Rb 43 | 0.0195 −0.0045 −0.0000 | 1.25 | 6.309 | 16 |
| 157 | Nb 45 | −0.0032 0.0141 0.0138 | 5.47 | 28.099 | 16 |
| 158 | Nb 45 | 0.0032 0.0141 −0.0138 | 5.29 | 25.649 | 13 |
| 159 | Nb 45 | 0.0195 −0.0045 −0.0000 | 5.80 | 31.228 | 12 |
| 160 | Nb 47 | −0.0032 0.0141 0.0138 | 5.39 | 27.509 | 14 |
| 161 | Nb 47 | 0.0032 0.0141 −0.0138 | 5.15 | 25.097 | 15 |
| 162 | Nb 47 | 0.0195 −0.0045 −0.0000 | 4.89 | 28.044 | 13 |
| 163 | Nb 49 | −0.0032 0.0141 0.0138 | 5.45 | 27.583 | 13 |
| 164 | Nb 49 | 0.0032 0.0141 −0.0138 | 5.12 | 25.192 | 15 |
| 165 | Nb 49 | 0.0195 −0.0045 −0.0000 | 4.95 | 27.802 | 13 |
| 166 | Nb 51 | −0.0032 0.0141 0.0138 | 5.69 | 28.322 | 28 |
| 167 | Nb 51 | 0.0032 0.0141 −0.0138 | 5.16 | 25.890 | 12 |
| 168 | Nb 51 | 0.0195 −0.0045 −0.0000 | 5.22 | 29.798 | 15 |
| 169 | Nb 53 | −0.0032 0.0141 0.0138 | 5.68 | 28.118 | 13 |
| 170 | Nb 53 | 0.0032 0.0141 −0.0138 | 5.11 | 25.706 | 13 |
| 171 | Nb 53 | 0.0195 −0.0045 −0.0000 | 5.20 | 29.598 | 13 |
| 172 | Nb 55 | −0.0032 0.0141 0.0138 | 5.44 | 27.773 | 13 |
| 173 | Nb 55 | 0.0032 0.0141 −0.0138 | 5.19 | 25.363 | 13 |
| 174 | Nb 55 | 0.0195 −0.0045 −0.0000 | 5.82 | 31.543 | 13 |
| 175 | Tl 57 | −0.0032 0.0141 0.0138 | 0.98 | 4.845 | 13 |
| 176 | Tl 57 | 0.0032 0.0141 −0.0138 | 0.99 | 4.861 | 13 |
| 177 | Tl 57 | 0.0195 −0.0045 −0.0000 | 0.93 | 4.777 | 13 |
| 178 | Tl 59 | −0.0032 0.0141 0.0138 | 0.94 | 4.898 | 13 |
| 179 | Tl 59 | 0.0032 0.0141 −0.0138 | 1.02 | 4.893 | 14 |
| 180 | Tl 59 | 0.0195 −0.0045 −0.0000 | 0.95 | 4.948 | 14 |

## The run that the report quotes

```
DAV:   7    -0.983632241992E+03    0.51192E-02   -0.13526E-02  8744   0.795E-01    0.691E-01
DAV:   8    -0.983632598065E+03   -0.35607E-03   -0.66915E-03  9344   0.266E-01    0.660E-01
DAV:   9    -0.983632547430E+03    0.50635E-04   -0.10495E-03  9760   0.145E-01    0.360E-01
DAV:  10    -0.983632541891E+03    0.55386E-05   -0.24213E-04  9600   0.605E-02    0.200E-01
DAV:  11    -0.983632537903E+03    0.39881E-05   -0.10528E-04  9664   0.349E-02    0.745E-02
DAV:  12    -0.983632539857E+03   -0.19536E-05   -0.18109E-05  6544   0.172E-02    0.540E-02
DAV:  13    -0.983632539241E+03    0.61580E-06   -0.53769E-06  4768   0.116E-02
   1 F= -.98363254E+03 E0= -.98363254E+03  d E =-.578931E-19
```

```
  FREE ENERGIE OF THE ION-ELECTRON SYSTEM (eV)
  ---------------------------------------------------
  free  energy   TOTEN  =      -983.63253924 eV

  energy  without entropy=     -983.63253924  energy(sigma->0) =     -983.63253924
 POSITION                                       TOTAL-FORCE (eV/Angst)
 -----------------------------------------------------------------------------------
     -4.39792    -10.04209      0.41310        -0.021859     -0.002283     -0.035903
     -4.39792     -4.31180      0.41310        -0.022243      0.015930     -0.016976
     -0.38796    -10.04141      1.35759         0.012443      0.051881      0.023962
     -0.38796     -4.31113      1.35759        -0.003027      0.010679     -0.017748
     -0.38796     -7.14944      1.35759         0.019939     -0.025454     -0.006668
     -0.38796     -1.41916      1.35759        -0.004506     -0.001206     -0.012621
     -4.39792     -7.14876      0.41310        -0.022139     -0.000174     -0.034661
     -4.39792     -1.41848      0.41310        -0.022334     -0.013088     -0.015936
     -3.40902     -5.73028      5.08695         0.001102      0.006851      0.034109
     -2.11603     -5.73028     -0.51456         0.007824     -0.002470      0.028459
     -6.08850     -0.00000     -1.42814        -0.053518      0.001024      0.017459
     -6.08850     -5.73028     -1.42814        -0.017123     -0.000733      0.020543
     -9.04303     -7.17559      2.26985        -0.037840      0.035627      0.006862
     -9.04303     -1.44530      2.26985        -0.015783      0.009191     -0.015869
     -3.74271     -1.45265     -2.37852        -0.035504      0.038029      0.001700
     -3.74271     -7.18294     -2.37852        -0.019999      0.008237     -0.020774
     -3.74271     -4.27763     -2.37852        -0.034141     -0.037861     -0.000029
     -5.03571     -4.27763      3.22299        -0.022767     -0.008298     -0.019199
     -9.04303     -4.28498      2.26985        -0.035651     -0.033508      0.005643
     -7.75004     -4.28498     -3.33166        -0.017430     -0.011494     -0.013017
     -6.73269     -8.59542      1.35090        -0.044745     -0.000359      0.014643
     -6.73269     -2.86514      1.35090        -0.019947      0.001266      0.023623
    -10.64199     -8.59542      0.41504         0.009720      0.007328      0.034012
    -10.64199     -2.86514      0.41504         0.018440     -0.000704      0.028039
      0.24890     -1.45328     -1.43925         0.049085     -0.035734     -0.058490
      0.24890     -7.18357     -1.43925        -0.005305      0.014796     -0.016574
     -8.39327      1.40602     -0.51700        -0.031066     -0.006853     -0.036928
     -8.39327     -4.32426     -0.51700        -0.020827      0.018150     -0.011482
     -8.39327     -1.40603     -0.51700        -0.031364      0.004966     -0.034933
     -8.39327     -7.13631     -0.51700        -0.020137     -0.017470     -0.011725
      0.24890     -4.27699     -1.43923         0.040739     -0.025717     -0.019313
     -1.04410     -4.27699      4.16227        -0.006661     -0.008140     -0.011485
    -11.28997     -5.73028      3.22201         0.310937     -0.009864      0.062633
     -9.99698     -5.73028     -2.37950         0.006113      0.000877      0.028902
     -1.47511     -2.86514     -3.29879        -0.085203     -0.005317      0.007597
     -2.76811     -2.86514      2.30271        -0.002787      0.002333      0.029078
    -10.59237     -5.73028      0.54368         0.012064      0.001689     -0.023326
    -10.59237      0.00000      0.54368        -0.007058      0.002504      0.019715
     -9.94171     -2.86514     -2.24917         0.006273     -0.028339      0.004159
    -11.23470     -2.86514      3.35234        -0.003507      0.019104      0.002836
     -2.05035     -2.86514     -0.40368         0.018482      0.002166     -0.023078
     -2.05035     -8.59542     -0.40368        -0.003208      0.001754      0.012889
     -6.67772     -5.73028      1.46351         0.008755     -0.001281      0.000841
     -5.38473     -5.73028     -4.13800         0.008095      0.001971      0.004865
    -11.20694     -2.86514     -5.41925         0.012114     -0.085537     -0.070929
    -12.49993     -2.86514      0.18226        -0.011415      0.008715      0.000520
     -3.99690     -0.00000     -0.76146         0.060376     -0.004798      0.008669
     -3.99690     -5.73028     -0.76146         0.044947      0.003908      0.009020
     -3.35151     -2.86514     -3.56298         0.181144      0.001108      0.025416
     -4.64450     -2.86514      2.03853         0.046511     -0.002824      0.007219
     -7.32544     -2.86514     -4.49104         0.059695     -0.004007      0.000881
     -8.61843     -2.86514      1.11046         0.046617      0.003199      0.000313
     -7.96941      0.00000     -1.69627         0.211548     -0.000106      0.041301
     -7.96941     -5.73028     -1.69627         0.046791     -0.000814     -0.001421
    -11.83256     -0.00448     -2.62420        -0.598294      0.117404      0.001043
    -11.85206     -5.73028     -2.62418        -0.000594     -0.003911      0.003598
     -2.68497     -5.73028      2.42765         0.011690     -0.033339      0.007278
     -1.39198     -5.73028     -3.17385        -0.001725      0.020794      0.002986
     -6.02520     -2.86514     -1.30898         0.015962     -0.003832      0.001397
     -6.02520     -8.59542     -1.30898         0.012299      0.004037      0.006878
 -----------------------------------------------------------------------------------
    total drift:                               -0.021051     -0.018294      0.025402
```

## Frequencies at the wave vectors that the supercell holds, in THz

(0.500, 0.500, 0.000): 2.01 2.03 2.09 2.11 2.19 2.31 3.56 3.62 3.67 3.72 3.73 3.76 3.80 3.90 3.97 4.04 4.10 4.25 4.33 4.46 4.57 4.69 4.82 4.83 4.86 4.91 5.43 5.60 5.75 6.10 6.66 6.69 6.78 6.84 6.88 7.00 7.47 7.60 7.68 7.79 7.93 8.17 8.45 8.69 8.73 8.79 9.02 9.09 9.19 9.21 9.38 9.48 9.55 9.69 9.77 9.81 9.87 9.93 10.06 10.14 10.23 10.26 10.51 10.82 10.93 11.28 12.41 12.55 12.76 12.80 12.98 13.05 14.15 14.60 14.88 14.97 15.17 15.26 16.33 16.87 17.49 18.12 18.99 19.11 24.27 24.53 24.65 25.04 25.59 25.70

Further known sources of error: the phonons' missing dipole–dipole term.
